# The removal of one atom for Fr2Pd3: Fr3Pd5

Its self-consistent runs, the preliminary ones and those for corrections included. Energies and band edges depend on the cutoff and k-points, and different programs and functionals share no zero
| Program | Functional | Cutoff (eV) | Cell | Å³/atom | k-points | Energy (eV) | Pressure (GPa) | Largest force (eV/Å) |
| --- | --- | --- | --- | --- | --- | --- | --- | --- |
| VASP | r2scan+rvv10 | 600 | Fr5Pd9 | 37.249 | 8 | −497.68445 | −0.131 | 0.1386 |
| VASP | r2scan+rvv10 (spin) | 600 | Fr5Pd9 | 37.249 | 8 | −497.68445 | −0.128 | 0.1387 |
| VASP | r2scan+rvv10 | 600 | Fr5Pd9 | 34.713 | 8 | −497.78425 | −0.008 | 0.0177 |
| VASP | r2scan+rvv10 | 600 | Fr5Pd9 | 34.713 | 24 | −497.94717 | 0.040 | 0.1030 |
| VASP | r2scan+rvv10 | 600 | Fr6Pd9 | 34.867 | 8 | −561.08719 | −0.006 | 0.0119 |
| VASP | r2scan+rvv10 | 600 | Fr6Pd9 | 34.867 | 24 | −561.22238 | 0.004 | 0.0386 |
| VASP | r2scan+rvv10 | 600 | Fr6Pd9 | 34.895 | 8 | −561.08845 | −0.036 | 0.0083 |
| VASP | r2scan+rvv10 | 600 | Fr6Pd9 | 34.895 | 24 | −561.21960 | 0.027 | 0.0315 |
| VASP | r2scan+rvv10 (spin) | 500 | Fr2Pd3 | 39.167 | 12 | −187.03340 |  | 0.0529 |
| VASP | r2scan+rvv10 | 600 | Fr2Pd3 | 34.993 | 18 | −187.04615 | 0.001 | 0.0167 |
| VASP | r2scan+rvv10 | 600 | Fr2Pd3 | 35.082 | 18 | −187.02482 | −0.026 | 0.0199 |
| VASP | r2scan+rvv10 (spin) | 500 | Fr2Pd3 | 35.082 | 43 | −187.02520 |  | 0.0616 |
| VASP | r2scan+rvv10 | 500 | Fr2Pd3 | 35.082 | 43 | −187.02520 |  | 0.0602 |
| VASP | r2scan+rvv10 | 600 | Fr2Pd3 | 35.082 | 82 | −187.09971 | −0.124 | 0.0605 |
